# HSE06 in a strained film for S1: Ca2Sn5I2O6

Its self-consistent runs, the preliminary ones and those for corrections included. Energies and band edges depend on the cutoff and k-points, and different programs and functionals share no zero. A gap that is reported also takes in k-points off these meshes
| Program | Functional | Cutoff (eV) | Cell | Å³/atom | k-points | Energy (eV) | Band edges on its mesh (eV) | Pressure (GPa) | Largest force (eV/Å) |
| --- | --- | --- | --- | --- | --- | --- | --- | --- | --- |
| Our DFT code | r2scan+rvv10 | 500 | Ca4Sn10O12I4 | 23.556 | 31 | −104594.59919 | 6.0436 8.0050 | −0.096 | 0.0019 |
| Our DFT code | r2scan+rvv10 | 500 | Ca4Sn10O12I4 | 23.793 | 31 | −104594.57901 | 5.9119 7.9143 | −0.402 | 0.0010 |
| Our DFT code | r2scan+rvv10 | 500 | Ca4Sn10O12I4 | 23.793 | 31 | −104594.59077 | 5.9395 7.9133 | −0.184 | 0.0014 |
| Our DFT code | r2scan+rvv10 | 500 | Ca4Sn10O12I4 | 23.793 | 31 | −104594.58562 | 5.9348 7.9230 | −0.302 | 0.0020 |
| Our DFT code | r2scan+rvv10 | 500 | Ca4Sn10O12I4 | 23.556 | 31 | −104594.59608 | 6.0560 8.0233 | −0.153 | 0.0011 |
| Our DFT code | r2scan+rvv10 | 500 | Ca4Sn10O12I4 | 23.556 | 31 | −104594.59002 | 6.0655 8.0241 | −0.079 | 0.0021 |
| Our DFT code | r2scan+rvv10 | 500 | Ca4Sn10O12I4 | 23.556 | 31 | −104594.59173 | 6.0376 7.9994 | −0.083 | 0.0019 |
| Our DFT code | r2scan+rvv10 | 500 | Ca4Sn10O12I4 | 23.360 | 31 | −104594.59454 | 6.1414 8.0714 | 0.161 | 0.0007 |
| Our DFT code | r2scan+rvv10 | 500 | Ca4Sn10O12I4 | 23.754 | 31 | −104594.58713 | 5.9442 7.9385 | −0.347 | 0.0020 |
| Our DFT code | r2scan+rvv10 | 500 | Ca4Sn10O12I4 | 23.365 | 31 | −104594.59447 | 6.1384 8.0688 | 0.159 | 0.0007 |
| Our DFT code | r2scan+rvv10 | 500 | Ca4Sn10O12I4 | 23.748 | 31 | −104594.58721 | 5.9471 7.9412 | −0.345 | 0.0021 |
| Our DFT code | hse06 | 500 | Ca4Sn10O12I4 | 23.556 | 6 | −104448.23706 | 5.7755 8.1927 |  |  |
| Our DFT code | r2scan+rvv10 | 500 | Ca4Sn10O12I4 | 23.365 | 10 | −104594.59370 | 6.1473 8.0686 |  |  |
| Our DFT code | r2scan+rvv10 | 500 | Ca4Sn10O12I4 | 23.556 | 10 | −104594.59846 | 6.0515 8.0048 |  |  |
| Our DFT code | r2scan+rvv10 | 500 | Ca4Sn10O12I4 | 23.748 | 10 | −104594.58645 | 5.9542 7.9410 |  |  |
| Our DFT code | hse06 | 500 | Ca4Sn10O12I4 | 23.365 | 6 | −104448.20479 | 5.8910 8.2687 |  |  |
| Our DFT code | hse06 | 500 | Ca4Sn10O12I4 | 23.556 | 6 | −104448.24453 | 5.7983 8.2084 |  |  |
| Our DFT code | hse06 | 500 | Ca4Sn10O12I4 | 23.748 | 6 | −104448.26801 | 5.7031 8.1482 |  |  |
